# Powder patterns and thermal motion: Rb3SrCaCdCl9, polymorph F2

DFT here is VASP in r²SCAN+rVV10.

The nominal charges in Rb3SrCaCdCl9 are Rb +1, Sr +2, Ca +2, Cd +2 and Cl -1.

Conventional cell of ordering F2-371 at 300 K, from DFT's static cell and the learned potential's expansion by zero-point and thermal motion together
Polymorph F2 is an ensemble of orderings. Patterns were simulated for ordering F2-371 (P1, 60 atoms) and ordering F2-1 (P-1, 60 atoms), which stand for 71% and 12% of its weight at 300 K, each for itself and for any uncalculated orderings that are assigned to it. The drawn pattern is their sum with those weights. Each is a periodic ordering, so disorder within a crystal isn't included. The tables here are for ordering F2-371 alone.
| Space group | a (Å) | b | c | α (°) | β | γ |
| --- | --- | --- | --- | --- | --- | --- |
| P1 | 7.150 | 13.285 | 19.035 | 92.3 | 97.3 | 100.3 |

Its highest X-ray peaks from 2θ = 3.1° to 70°, simulated for a wavelength of 1.5406 Å and lines 0.12° wide, each given by the reflection that adds the most at its top, and how far the learned potential's own cell would shift that
| h k l | d (Å) | 2θ (°) | Peak's height (highest = 100) | Shift in 2θ (°) |
| --- | --- | --- | --- | --- |
| −1 2 3 | 4.146 | 21.42 | 100 | 0.09 |
| 1 2 −5 | 3.055 | 29.21 | 63 | −0.03 |
| 2 −1 3 | 2.933 | 30.45 | 71 | 0.01 |
| 2 0 4 | 2.636 | 33.99 | 36 | 0.07 |
| 0 4 4 | 2.604 | 34.41 | 75 | 0.32 |
| 3 2 −1 | 2.090 | 43.26 | 51 | −0.10 |

Mean square displacements in ordering F2-371 at 300 K, in the learned potential (Å²)
| Cl | Ca | Rb | Sr | Cd |
| --- | --- | --- | --- | --- |
| 0.0222 | 0.0156 | 0.0247 | 0.0165 | 0.0170 |

Limits and warnings
Texture, absorption, anomalous scattering and diffuse scattering are left out.
Each ordering is periodic, so lines that come only from its order would be weaker, broader or absent in a disordered sample.
Neutrons are strongly absorbed by natural Cd, and that absorption is left out.
In ordering F2-371 46% of the rms force at 600 K isn't harmonic, so its values at that temperature and above are rough.
For Cd in ordering F2-371 41% of the rms force isn't harmonic at 300 K, so that element's motion is rough from there.
In ordering F2-1 49% of the rms force at 600 K isn't harmonic, so its values at that temperature and above are rough.
No separate long-range electric term is added to the phonons, so the splitting of longitudinal from transverse optical modes is missing at Γ and rough near it.
